# The study of a defect for S24: Zn4HI7

Its self-consistent runs, the preliminary ones and those for corrections included. Energies and band edges depend on the cutoff and k-points, and different programs and functionals share no zero. A gap that is reported also takes in k-points off these meshes
| Program | Functional | Cutoff (eV) | Cell | Å³/atom | k-points | Energy (eV) | Band edges on its mesh (eV) | Pressure (GPa) | Largest force (eV/Å) |
| --- | --- | --- | --- | --- | --- | --- | --- | --- | --- |
| Our DFT code | r2scan+rvv10 | 500 | Zn8H2I14 | 35.831 | 7 | −132004.96786 | 3.2025 6.6894 | −0.130 | 0.0225 |
| Our DFT code | r2scan+rvv10 | 500 | Zn8H2I14 | 35.595 | 7 | −132004.97118 | 3.2829 6.7879 | 0.000 | 0.0004 |
| Our DFT code | r2scan+rvv10 | 500 | Zn8H2I14 | 35.595 | 18 | −132004.97297 | 3.2828 6.7879 | −0.001 | 0.0009 |
| Our DFT code | r2scan (the frozen core as stored) | 500 | Zn8H2I14 | 35.595 | 7 | −132044.06330 | 3.2932 6.8318 | 0.636 | 0.0137 |
| Our DFT code | r2scan (the frozen core as stored) | 500 | Zn8H2I14 | 35.595 | 18 | −132044.06499 | 3.2931 6.8318 | 0.635 | 0.0137 |
| Our DFT code | r2scan (the frozen core as stored) | 500 | Zn8H2I14 | 35.595 | 18 | −132044.06499 | 3.2931 6.8318 |  |  |
| Our DFT code | hse06 (the frozen core as stored) | 500 | Zn8H2I14 | 35.595 | 3 | −131843.71431 | 2.9218 7.0415 |  |  |
| Our DFT code | r2scan (the frozen core as stored) | 500 | Zn8H2I14 | 35.595 | 12 | −132044.06488 | 3.2931 6.8318 | 0.635 | 0.0137 |
| VASP | r2scan | 330 | Zn8H2I14 | 35.595 | 12 | −436.26134 |  | 0.542 | 0.0225 |
| VASP | r2scan+rvv10 | 330 | Zn8H2I14 | 35.595 | 12 | −429.59310 |  | −0.000 | 0.0285 |
| Our DFT code | r2scan | 500 | Zn8H2I14 | 35.595 | 7 | −132044.07862 | 3.2940 6.8339 | 0.637 | 0.0135 |
| Our DFT code | r2scan | 500 | Zn8H2I14 | 35.595 | 18 | −132044.08031 | 3.2939 6.8338 | 0.636 | 0.0137 |
| Our DFT code | r2scan | 500 | Zn8H2I14 | 35.595 | 7 | −132044.07862 | 3.2940 6.8339 |  |  |
| Our DFT code | r2scan | 500 | Zn8H2I14 | 35.595 | 10 | −132044.07862 | 3.2940 6.8338 |  |  |
| VASP | r2scan+rvv10 | 330 | Ga4 | 19.199 | 120 | −44.13438 |  | −0.975 | 0.0070 |
| VASP | r2scan+rvv10 | 330 | H2 | 764.940 | 1 | −6.78447 |  | −0.027 | 0.0323 |
| VASP | r2scan+rvv10 | 330 | Zn2 | 14.347 | 150 | −17.12665 |  | −1.318 | 0.0000 |
| Our DFT code | r2scan+rvv10 (spin) | 500 | Zn16I32 | 40.875 | 3 | −294054.61516 | 2.6645 6.1622 | −0.680 | 0.0307 |
| Our DFT code | r2scan+rvv10 | 500 | Zn16I32 | 36.257 | 3 | −294055.22134 | 4.1454 7.3950 | 0.023 | 0.0216 |
| Our DFT code | r2scan+rvv10 | 500 | Zn16I32 | 36.257 | 6 | −294055.22225 | 4.1454 7.3950 | 0.023 | 0.0214 |

Its other runs
| Program | Run | Functional | Cutoff or basis | Atoms | k-mesh | Charge | Energy (eV) | Levels round the gap (eV) |
| --- | --- | --- | --- | --- | --- | --- | --- | --- |
| VASP | supercell | pbesol | 300 eV | 48 | one point |  | −109.85828 | 0.544 0.693 3.921 3.992 |
| VASP | supercell | pbesol | 300 eV | 48 | one point | +1 | −113.10764 | 0.619 0.738 2.975 3.872 |
| VASP | supercell | pbesol | 300 eV | 48 | one point | +1 | −113.04908 | 0.620 0.758 2.841 3.848 |
| VASP | supercell | pbesol | 300 eV | 48 | one point | -1 | −108.22517 | 0.829 1.718 3.836 3.956 |
| VASP | supercell | pbesol | 300 eV | 48 | one point | -1 | −108.22956 | 0.785 1.719 3.816 3.925 |
| VASP | supercell | pbesol | 300 eV | 48 | one point | -1 | −108.18357 | 0.813 1.647 3.852 4.008 |
| VASP | supercell | pbesol | 300 eV | 48 | one point | -1 | −108.19235 | 0.848 1.641 3.855 4.007 |
| VASP | supercell | pbesol | 300 eV | 48 | one point | +1 | −113.10511 | 0.622 0.734 2.997 3.874 |
| VASP | supercell | pbesol | 300 eV | 48 | one point |  | −110.39224 | 0.700 2.433 3.925 3.997; 0.568 0.710 2.701 3.936 |
| VASP | supercell | pbesol | 300 eV | 48 | one point |  | −110.38978 | 0.699 2.342 3.924 3.992; 0.580 0.708 2.623 3.938 |
| VASP | supercell | pbesol | 300 eV | 48 | one point |  | −110.38851 | 0.700 2.465 3.928 3.998; 0.567 0.710 2.732 3.938 |
| VASP | supercell | r2scan+rvv10 | 330 eV | 48 | one point |  | −859.12525 | 0.333 0.482 4.203 4.279 |
| VASP | supercell | r2scan+rvv10 | 330 eV | 48 | one point | +1 | −862.94238 | 0.443 0.562 3.240 4.226 |
| VASP | supercell | r2scan+rvv10 | 330 eV | 48 | one point | -1 | −858.04387 | 0.681 1.545 4.135 4.289 |
| VASP | supercell | r2scan+rvv10 | 330 eV | 48 | one point |  | −860.18166 | 0.525 2.345 4.254 4.329; 0.388 0.537 2.918 4.268 |
| VASP | supercell | pbesol | 300 eV | 48 | one point |  | −109.85516 | 0.548 0.689 3.925 3.994 |
